# Optical properties: RbMgAuBr4, polymorph S1

The nominal charges in RbMgAuBr4 are Rb +1, Mg +2, Au +1 and Br -1.

Optical properties of RbMgAuBr4 in polymorph S1
Structure: S1 (P21), 28 atoms
Method: independent electrons in r²SCAN+rVV10, shifted by 0.72 eV to HSE06's gap
Left out: excitons, local fields (not in the ±; a field response has them), transitions that need a phonon, spin–orbit coupling in the spectrum, bands over 24 eV up


VASP, static dielectric tensor before the shift
     E(ev)        X           Y           Z          XY          YZ          ZX
    0.000000    3.597949    3.717504    3.799525    0.000000    0.000000    0.230204

VASP, HSE06's levels at the band edges (eV)
 k-point     1 :       0.0000    0.0000    0.0000
  band No.  band energies     occupation
    115      -0.0450      2.00000
    116       0.3118      2.00000
    117       4.1238      0.00000
    118       5.1836      0.00000

Direct transitions in r²SCAN+rVV10, with oscillator strengths f along x, y, z
lowest: 3.089 eV at Γ, (Au d 47% and Br p 43%) → (Au d 28%, Br p 26%, Br s 20% and Au s 14%), f = 0.0000, 0.0793, 0.0000

First and highest prominent peaks of the mean ε₂ below 14 eV
7.50 eV: 4.98, Br p → Br p 16% and Au d → Br p 9%

Colour of daylight after 10 µm (CIELAB)
after the shift: L* 100, a* 0, b* 0
with no shift: L* 100, a* 0, b* 0

Values (± is the change between k-meshes, and at least the last digit)
Gap in r²SCAN+rVV10 (eV): 3.09
Gap in HSE06 (eV): 3.81 ± 0.01
Least direct gap after the shift (eV): 3.81 ± 0.01
Gap in HSE06 with r²SCAN's spin–orbit change (eV): 3.72 ± 0.01
Mean electronic permittivity after the shift: 3.48 ± 0.01
Most that the missing bands could add to it, by the sum rule: 0.14
Mean permittivity with no shift: 3.70
Mean index at 589 nm: 1.911 ± 0.001
Birefringence at 589 nm without local fields: 0.132 ± 0.001
Abbe number: 27 ± 1
Energy at which absorption first reaches 1 per µm (eV): 4.23 ± 0.13
Absorption 0.5 eV above the least direct gap (1/µm): 1.5 ± 0.7
Exciton's radius in the hydrogen model (Å): 4.3 (under the model's least radius, 8; binding: no value)
Ideal solar efficiency of a 500 nm film (%): 0.0 ± 0.1
Solar limit of a perfect absorber with the same gap (%): 0.2 ± 0.1



Wall time and hardware
Rough PBE steps, only to start the orbitals (for the spectrum; the 2 starts that it took to settle the electrons), in VASP at 600 eV, 28 atoms of S1 (P21), 8 k-points, 150 bands: 225 s on 60 CPU cores (Intel(R) Xeon(R) Processor)
r²SCAN+rVV10, self-consistent (for the spectrum; the 2 passes that it took to settle the electrons), in VASP at 600 eV, 28 atoms of S1 (P21), 8 k-points, 150 bands: 1046 s on 60 CPU cores (Intel(R) Xeon(R) Processor)
r²SCAN+rVV10, dielectric function at the held density (for the spectrum), in VASP at 600 eV, 28 atoms of S1 (P21), 8 k-points, 360 bands: 270 s on 60 CPU cores (Intel(R) Xeon(R) Processor)
r²SCAN+rVV10, dielectric function at the held density (for the spectrum), in VASP at 600 eV, 28 atoms of S1 (P21), 15 k-points, 360 bands: 650 s on 60 CPU cores (Intel(R) Xeon(R) Processor)
r²SCAN+rVV10, dipoles at single k-points at the held density (for the spectrum), in VASP at 600 eV, 28 atoms of S1 (P21), 1 k-point, 180 bands: 51 s on 60 CPU cores (Intel(R) Xeon(R) Processor)
Rough PBE steps, only to start the orbitals (for HSE06's gap), in VASP at 500 eV, 28 atoms of S1 (P21), 4 k-points, 145 bands: 334 s on 60 CPU cores (Intel(R) Xeon(R) Processor)
r²SCAN, self-consistent (for HSE06's gap), in VASP at 500 eV, 28 atoms of S1 (P21), 4 k-points, 145 bands: 289 s on 60 CPU cores (Intel(R) Xeon(R) Processor)
r²SCAN, continued with the band edges' points (for HSE06's gap), in VASP at 500 eV, 28 atoms of S1 (P21), 4 k-points, 150 bands: 54 s on 60 CPU cores (Intel(R) Xeon(R) Processor)
HSE06, self-consistent from converged r²SCAN orbitals (for HSE06's gap), in VASP at 500 eV, 28 atoms of S1 (P21), 4 k-points, 135 bands: 167 s on 60 CPU cores (Intel(R) Xeon(R) Processor)
Rough PBE steps, only to start the orbitals (for the error bar of HSE06's gap), in VASP at 500 eV, 28 atoms of S1 (P21), 2 k-points, 150 bands: 22 s on 60 CPU cores (AMD EPYC)
r²SCAN, self-consistent (for the error bar of HSE06's gap), in VASP at 500 eV, 28 atoms of S1 (P21), 2 k-points, 150 bands: 48 s on 60 CPU cores (AMD EPYC)
r²SCAN, continued with the band edges' points (for the error bar of HSE06's gap), in VASP at 500 eV, 28 atoms of S1 (P21), 2 k-points, 150 bands: 45 s on 60 CPU cores (AMD EPYC)
HSE06, self-consistent from converged r²SCAN orbitals (for the error bar of HSE06's gap), in VASP at 500 eV, 28 atoms of S1 (P21), 2 k-points, 150 bands: 107 s on 60 CPU cores (AMD EPYC)
Rough PBE steps, only to start the orbitals (for the spin–orbit change), in VASP at 500 eV, 28 atoms of S1 (P21), 4 k-points, 145 bands: 33 s on 60 CPU cores (Intel(R) Xeon(R) Processor)
r²SCAN, self-consistent (for the spin–orbit change), in VASP at 500 eV, 28 atoms of S1 (P21), 4 k-points, 145 bands: 41 s on 60 CPU cores (Intel(R) Xeon(R) Processor)
r²SCAN, continued with the band edges' points (for the spin–orbit change), in VASP at 500 eV, 28 atoms of S1 (P21), 4 k-points, 150 bands: 51 s on 60 CPU cores (Intel(R) Xeon(R) Processor)
Rough PBE steps, only to start the orbitals of spinors (for the spin–orbit change; the 3 starts that it took to settle the electrons), in VASP at 500 eV, 28 atoms of S1 (P21), 4 k-points, 285 bands: 311 s on 60 CPU cores (Intel(R) Xeon(R) Processor)
r²SCAN with spin–orbit coupling, self-consistent (for the spin–orbit change; the 4 passes that it took to settle the electrons), in VASP at 500 eV, 28 atoms of S1 (P21), 4 k-points, 285 bands: 1342 s on 60 CPU cores (Intel(R) Xeon(R) Processor)
r²SCAN with spin–orbit coupling, continued with the band edges' points (for the spin–orbit change), in VASP at 500 eV, 28 atoms of S1 (P21), 4 k-points, 285 bands: 189 s on 60 CPU cores (Intel(R) Xeon(R) Processor)

Further known sources of error: the limited number of empty bands.
